# HSE06 under pressure for F1-1: ScTl8FeBr12Cl2

Its self-consistent runs, the preliminary ones and those for corrections included. Energies and band edges depend on the cutoff and k-points, and different programs and functionals share no zero. A gap that is reported also takes in k-points off these meshes
| Program | Functional | Cutoff (eV) | Cell | Å³/atom | k-points | Energy (eV) | Band edges on its mesh (eV) | Pressure (GPa) | Largest force (eV/Å) |
| --- | --- | --- | --- | --- | --- | --- | --- | --- | --- |
| Our DFT code | r2scan+rvv10 (spin) | 500 | Tl16Fe2Sc2Br24Cl4 | 31.251 | 19 | −267916.83428 | 3.8048 4.8697 | −0.094 | 0.0015 |
| Our DFT code | r2scan+rvv10 (spin) | 500 | Tl16Fe2Sc2Br24Cl4 | 31.565 | 19 | −267916.80479 | 3.6829 4.7673 | −0.252 | 0.0011 |
| Our DFT code | r2scan+rvv10 (spin) | 500 | Tl16Fe2Sc2Br24Cl4 | 31.565 | 19 | −267916.81565 | 3.6731 4.7641 | −0.302 | 0.0021 |
| Our DFT code | r2scan+rvv10 (spin) | 500 | Tl16Fe2Sc2Br24Cl4 | 31.565 | 19 | −267916.81404 | 3.6856 4.7682 | −0.304 | 0.0008 |
| Our DFT code | r2scan+rvv10 (spin) | 500 | Tl16Fe2Sc2Br24Cl4 | 31.251 | 19 | −267916.83240 | 3.7964 4.8692 | −0.113 | 0.0015 |
| Our DFT code | r2scan+rvv10 (spin) | 500 | Tl16Fe2Sc2Br24Cl4 | 30.633 | 19 | −267916.82407 | 4.0552 5.0807 | 0.299 | 0.0016 |
| Our DFT code | r2scan+rvv10 (spin) | 500 | Tl16Fe2Sc2Br24Cl4 | 31.883 | 19 | −267916.77452 | 3.5608 4.6648 | −0.437 | 0.0020 |
| Our DFT code | r2scan+rvv10 (spin) | 500 | Tl16Fe2Sc2Br24Cl4 | 30.633 | 19 | −267916.82334 | 4.0553 5.0808 | 0.302 | 0.0016 |
| Our DFT code | r2scan+rvv10 (spin) | 500 | Tl16Fe2Sc2Br24Cl4 | 31.883 | 19 | −267916.77534 | 3.5606 4.6648 | −0.440 | 0.0020 |
| Our DFT code | hse06 (spin) | 500 | Tl16Fe2Sc2Br24Cl4 | 31.251 | 3 | −267604.99539 | 3.5726 5.6295 |  |  |
| Our DFT code | r2scan+rvv10 (spin) | 500 | Tl16Fe2Sc2Br24Cl4 | 30.633 | 19 | −267916.82334 | 4.0553 5.0808 |  |  |
| Our DFT code | r2scan+rvv10 (spin) | 500 | Tl16Fe2Sc2Br24Cl4 | 31.251 | 19 | −267916.83428 | 3.8048 4.8697 |  |  |
| Our DFT code | r2scan+rvv10 (spin) | 500 | Tl16Fe2Sc2Br24Cl4 | 31.883 | 19 | −267916.77534 | 3.5606 4.6649 |  |  |
| Our DFT code | hse06 (spin) | 500 | Tl16Fe2Sc2Br24Cl4 | 30.633 | 3 | −267604.70283 | 3.8232 5.8515 |  |  |
| Our DFT code | hse06 (spin) | 500 | Tl16Fe2Sc2Br24Cl4 | 31.251 | 3 | −267605.00908 | 3.5705 5.6492 |  |  |
| Our DFT code | hse06 (spin) | 500 | Tl16Fe2Sc2Br24Cl4 | 31.883 | 3 | −267605.24801 | 3.3239 5.4505 |  |  |
